# More states and competing phases in DFT: Sn2B2OF8

DFT here is VASP in r²SCAN+rVV10.

S10, as DFT relaxed it:
P1; a 4.516, b 6.520, c 11.154, α 87.0, β 86.6, γ 85.2
Sn 0.904 0.786 0.387
Sn 0.528 0.672 0.127
Sn 0.406 0.285 0.886
Sn 0.028 0.172 0.627
B 0.478 0.359 0.367
B 0.770 0.221 0.178
B 0.979 0.859 0.867
B 0.271 0.721 0.678
O 0.587 0.377 0.243
O 0.088 0.877 0.743
F 0.459 0.793 0.302
F 0.969 0.701 0.200
F 0.179 0.441 0.378
F 0.595 0.085 0.125
F 0.970 0.105 0.252
F 0.638 0.477 0.443
F 0.496 0.157 0.415
F 0.928 0.327 0.084
F 0.959 0.292 0.802
F 0.471 0.201 0.700
F 0.680 0.941 0.878
F 0.095 0.583 0.626
F 0.473 0.606 0.752
F 0.139 0.977 0.943
F 0.997 0.657 0.915
F 0.426 0.827 0.584
Sn has 3 or 5 O/F at 2.14–2.54 Å; B has 4 O/F at 1.39–1.46 Å.

The relaxation of S10 on the coarser k-mesh, printed by the script:
step   energy/eV  volume/Å³  force/(eV/Å)  pressure/GPa  cycles
   1  -254.24323    337.515        0.3233         0.842      11
   2  -254.26583    330.802        0.3312         1.287      11
   3  -254.30739    324.304        0.1984          0.53      12
   4  -254.30731    323.152        0.1921        -0.226      12
   5  -254.32707    324.742        0.1373        -0.122      11
   6  -254.32711    325.254        0.1134        -0.004      12
   7   -254.3392    325.227        0.0784         0.053      12
   8  -254.32826    324.549        0.2758         0.141      12
   9   -254.3411    326.705        0.0753        -0.158      12
  10  -254.34313    326.327        0.0334        -0.034      14

VASP's OSZICAR for S10, on the final 5×4×2 k-mesh:
       N       E                     dE             d eps       ncg     rms          rms(c)
DAV:   1    -0.254316064424E+03   -0.25432E+03   -0.53283E+00 10990   0.255E+01    0.186E+00
DAV:   2    -0.254319675818E+03   -0.36114E-02   -0.60198E-01 11240   0.811E+00    0.110E+00
DAV:   3    -0.254340425318E+03   -0.20749E-01   -0.14335E-01 11420   0.301E+00    0.627E-01
DAV:   4    -0.254345366691E+03   -0.49414E-02   -0.21710E-02 11440   0.201E+00    0.320E-01
DAV:   5    -0.254346862198E+03   -0.14955E-02   -0.96968E-03 10410   0.781E-01    0.976E-02
DAV:   6    -0.254346891875E+03   -0.29677E-04   -0.17619E-03 11440   0.427E-01    0.594E-02
DAV:   7    -0.254346915559E+03   -0.23684E-04   -0.44873E-04 10160   0.183E-01    0.209E-02
DAV:   8    -0.254346887574E+03    0.27985E-04   -0.23462E-04  9310   0.105E-01    0.136E-02
DAV:   9    -0.254346877724E+03    0.98498E-05   -0.15370E-05  5740   0.530E-02    0.822E-03
DAV:  10    -0.254346880546E+03   -0.28224E-05   -0.44380E-06  4840   0.423E-02
   1 F= -.25434688E+03 E0= -.25434688E+03  d E =-.629938E-23

S12, as DFT relaxed it:
P1; a 4.688, b 6.451, c 22.901, α 86.0, β 87.0, γ 84.4
Sn 0.552 0.950 0.186
Sn 0.098 0.843 0.060
Sn 0.897 0.523 0.442
Sn 0.442 0.415 0.316
Sn 0.564 0.955 0.686
Sn 0.111 0.848 0.560
Sn 0.882 0.519 0.942
Sn 0.428 0.414 0.816
B 0.044 0.512 0.175
B 0.320 0.382 0.083
B 0.675 0.984 0.419
B 0.952 0.854 0.326
B 0.054 0.517 0.675
B 0.334 0.387 0.583
B 0.660 0.982 0.919
B 0.936 0.851 0.827
O 0.133 0.533 0.114
O 0.864 0.833 0.388
O 0.146 0.538 0.614
O 0.845 0.829 0.888
F 0.975 0.954 0.144
F 0.499 0.862 0.098
F 0.753 0.602 0.182
F 0.166 0.234 0.058
F 0.529 0.274 0.119
F 0.212 0.624 0.209
F 0.055 0.307 0.198
F 0.457 0.494 0.036
F 0.020 0.411 0.357
F 0.496 0.503 0.403
F 0.467 0.091 0.382
F 0.783 0.742 0.292
F 0.242 0.762 0.319
F 0.828 0.131 0.444
F 0.537 0.870 0.465
F 0.943 0.058 0.304
F 0.987 0.959 0.644
F 0.513 0.869 0.598
F 0.762 0.608 0.682
F 0.181 0.239 0.559
F 0.544 0.280 0.619
F 0.218 0.631 0.710
F 0.065 0.313 0.698
F 0.471 0.500 0.536
F 0.479 0.500 0.904
F 0.450 0.089 0.884
F 0.924 0.055 0.804
F 0.228 0.761 0.820
F 0.004 0.409 0.858
F 0.816 0.129 0.943
F 0.525 0.869 0.966
F 0.771 0.737 0.792
Sn has 3 or 4 O/F at 2.14–2.57 Å; B has 4 O/F at 1.38–1.45 Å.

The relaxation of S12 on the coarser k-mesh, printed by the script:
step   energy/eV  volume/Å³  force/(eV/Å)  pressure/GPa  cycles
   1  -508.26808    710.394        0.3296         0.838      10
   2  -508.30379     696.27        0.3538         1.267      12
   3  -508.39034    686.295        0.1208         0.202      13
   4  -508.38628    680.634          0.15         -0.13      15
   5  -508.40814     680.43        0.0824        -0.004      15
   6   -508.4133    677.777        0.1372        -0.015      11
   7  -508.42783     676.68        0.1846        -0.016      11
   8  -508.42094    675.966        0.4533         0.028      13
   9  -508.44364    683.318        0.1681        -0.186      12
  10   -508.4467    686.405        0.2319        -0.045      14
  11  -508.46423     680.69        0.0883         0.076      12
  12  -508.46551    681.503        0.1579         0.111      12
  13  -508.46844    682.186        0.0837        -0.014      12
  14  -508.47052    682.033          0.09        -0.122      12
  15  -508.47262    679.257        0.1434         0.039      13
  16  -508.49406    674.812        0.2737         0.415      12
  17  -508.46392    673.196        0.7905         0.729      13
  18  -508.52017    678.308        0.2276         0.206      13
  19  -508.53689    683.792        0.0991         0.054      14
  20  -508.54151    687.555        0.1183        -0.011      13
  21  -508.54397    688.199        0.0821        -0.033      12
  22  -508.54429    686.858        0.0358        -0.034      13

VASP's OSZICAR for S12, on the final 5×4×1 k-mesh:
       N       E                     dE             d eps       ncg     rms          rms(c)
DAV:   1    -0.508460958915E+03   -0.50846E+03   -0.11052E+01 10389   0.282E+01    0.231E+00
DAV:   2    -0.508501157830E+03   -0.40199E-01   -0.11231E+00 10497   0.829E+00    0.136E+00
DAV:   3    -0.508540330872E+03   -0.39173E-01   -0.36197E-01 10767   0.420E+00    0.722E-01
DAV:   4    -0.508542818851E+03   -0.24880E-02   -0.33926E-02 10569   0.174E+00    0.563E-01
DAV:   5    -0.508545459160E+03   -0.26403E-02   -0.18829E-02 10398   0.806E-01    0.129E-01
DAV:   6    -0.508545900388E+03   -0.44123E-03   -0.43060E-03 10785   0.354E-01    0.662E-02
DAV:   7    -0.508545965307E+03   -0.64919E-04   -0.76923E-04  9831   0.188E-01    0.272E-02
DAV:   8    -0.508545987366E+03   -0.22059E-04   -0.71939E-05  5268   0.854E-02    0.113E-02
DAV:   9    -0.508545942843E+03    0.44523E-04   -0.73208E-05  5124   0.708E-02    0.439E-03
DAV:  10    -0.508545945417E+03   -0.25738E-05   -0.12177E-05  4125   0.568E-02
   1 F= -.50854595E+03 E0= -.50854595E+03  d E =-.126039E-27

S13, as DFT relaxed it:
Pc; a 7.145, b 5.006, c 10.364, α 90.0, β 108.7, γ 90.0
Sn 2a 0.750 0.518 0.765
Sn 2a 0.158 0.021 0.723
B 2a 0.664 0.067 0.014
B 2a 0.385 0.606 0.500
O 2a 0.590 0.305 0.062
F 2a 0.871 0.900 0.536
F 2a 0.257 0.163 0.956
F 2a 0.361 0.546 0.883
F 2a 0.637 0.845 0.089
F 2a 0.574 0.977 0.375
F 2a 0.325 0.529 0.097
F 2a 0.990 0.385 0.699
F 2a 0.938 0.871 0.801
Sn has 4 O/F at 2.12–2.52 Å; B has 4 O/F at 1.39–1.47 Å.

The relaxation of S13 on the coarser k-mesh, printed by the script:
step   energy/eV  volume/Å³  force/(eV/Å)  pressure/GPa  cycles
   1  -254.11663     356.57        0.3375         0.764      11
   2  -254.12356    349.484         0.341         1.298      11
   3  -254.14954    351.034        0.0378        -0.032      13

VASP's OSZICAR for S13, on the final 5×4×3 k-mesh:
       N       E                     dE             d eps       ncg     rms          rms(c)
DAV:   1    -0.254083162466E+03   -0.25408E+03   -0.50200E+00  8850   0.220E+01    0.170E+00
DAV:   2    -0.254124372708E+03   -0.41210E-01   -0.87776E-01 10935   0.862E+00    0.113E+00
DAV:   3    -0.254141332911E+03   -0.16960E-01   -0.11222E-01 10830   0.263E+00    0.546E-01
DAV:   4    -0.254146825736E+03   -0.54928E-02   -0.17158E-02 11175   0.142E+00    0.272E-01
DAV:   5    -0.254149514583E+03   -0.26888E-02   -0.90243E-03  9630   0.769E-01    0.805E-02
DAV:   6    -0.254149618078E+03   -0.10349E-03   -0.16169E-03 10830   0.365E-01    0.472E-02
DAV:   7    -0.254149650328E+03   -0.32250E-04   -0.31265E-04  9510   0.124E-01    0.310E-02
DAV:   8    -0.254149620358E+03    0.29970E-04   -0.15191E-04  7380   0.786E-02    0.119E-02
DAV:   9    -0.254149570372E+03    0.49986E-04   -0.67367E-05  7065   0.540E-02    0.411E-03
DAV:  10    -0.254149569538E+03    0.83403E-06   -0.84271E-06  5280   0.383E-02
   1 F= -.25414957E+03 E0= -.25414957E+03  d E =-.201547E-21

S14, as DFT relaxed it:
P1; a 4.508, b 6.741, c 11.951, α 83.9, β 79.2, γ 70.5
Sn 0.863 0.584 0.630
Sn 0.119 0.900 0.814
Sn 0.699 0.084 0.130
Sn 0.945 0.400 0.314
B 0.553 0.099 0.590
B 0.482 0.385 0.932
B 0.534 0.599 0.090
B 0.978 0.886 0.432
O 0.775 0.904 0.544
O 0.553 0.404 0.044
F 0.741 0.379 0.845
F 0.254 0.065 0.635
F 0.644 0.784 0.772
F 0.244 0.670 0.684
F 0.416 0.194 0.937
F 0.497 0.264 0.507
F 0.647 0.162 0.681
F 0.210 0.553 0.907
F 0.812 0.880 0.345
F 0.286 0.661 0.181
F 0.577 0.284 0.273
F 0.178 0.170 0.184
F 0.229 0.694 0.438
F 0.508 0.764 0.007
F 0.822 0.565 0.135
F 0.108 0.054 0.408
Sn has 3 or 4 O/F at 2.16–2.42 Å; B has 4 O/F at 1.39–1.46 Å.

The relaxation of S14 on the coarser k-mesh, printed by the script:
step   energy/eV  volume/Å³  force/(eV/Å)  pressure/GPa  cycles
   1  -254.07449     359.36        0.2993         0.839      11
   2  -254.08689    352.219        0.3064         1.286      12
   3  -254.12466    349.267        0.0642         0.155      12
   4  -254.12589    350.155        0.0547        -0.284      12
   5  -254.12973    348.698        0.0807        -0.251      13
   6  -254.13466    347.069         0.106        -0.229      12
   7  -254.13541    344.184        0.3199        -0.386      13
   8  -254.14243    343.101        0.1115         0.106      11
   9   -254.1508    341.818        0.1171         0.129      12
  10  -254.15796    338.102        0.2048        -0.103      15
  11  -254.15878    336.729         0.328        -0.107      12
  12  -254.15511    337.183        0.2559        -0.121      12
  13  -254.15991    338.478        0.1415        -0.033      13
  14  -254.16345     335.82        0.1656        -0.055      11
  15  -254.16573    336.238        0.0658        -0.019      12
  16  -254.16392    337.532        0.1594         0.044      12
  17  -254.16619    336.894        0.0471         -0.04      12
  18  -254.16638     336.76        0.0603        -0.091      12
  19  -254.16629    335.896        0.0389         0.009      12

VASP's OSZICAR for S14, on the final 6×4×2 k-mesh:
       N       E                     dE             d eps       ncg     rms          rms(c)
DAV:   1    -0.254142239595E+03   -0.25414E+03   -0.53727E+00 13830   0.257E+01    0.186E+00
DAV:   2    -0.254146764224E+03   -0.45246E-02   -0.58061E-01 14360   0.796E+00    0.113E+00
DAV:   3    -0.254167637187E+03   -0.20873E-01   -0.14647E-01 14520   0.298E+00    0.632E-01
DAV:   4    -0.254172150406E+03   -0.45132E-02   -0.22694E-02 14560   0.209E+00    0.337E-01
DAV:   5    -0.254173511819E+03   -0.13614E-02   -0.10097E-02 13240   0.773E-01    0.114E-01
DAV:   6    -0.254173507967E+03    0.38516E-05   -0.20853E-03 14140   0.476E-01    0.589E-02
DAV:   7    -0.254173546079E+03   -0.38112E-04   -0.53994E-04 13260   0.182E-01    0.233E-02
DAV:   8    -0.254173522246E+03    0.23833E-04   -0.18550E-04 10790   0.980E-02    0.110E-02
DAV:   9    -0.254173504075E+03    0.18171E-04   -0.20311E-05  7120   0.552E-02    0.732E-03
DAV:  10    -0.254173511830E+03   -0.77546E-05   -0.60919E-06  6280   0.472E-02
   1 F= -.25417351E+03 E0= -.25417351E+03  d E =-.147138E-22

S15, as DFT relaxed it:
P1; a 4.531, b 11.115, c 11.255, α 63.5, β 89.1, γ 79.8
Sn 0.352 0.945 0.146
Sn 0.600 0.696 0.522
Sn 0.822 0.285 0.478
Sn 0.829 0.030 0.850
Sn 0.121 0.615 0.815
Sn 0.306 0.356 0.187
B 0.135 0.573 0.318
B 0.671 0.991 0.433
B 0.434 0.906 0.660
B 0.516 0.326 0.763
B 0.813 0.239 0.988
B 0.361 0.657 0.090
O 0.559 0.888 0.548
O 0.716 0.223 0.875
O 0.248 0.556 0.205
F 0.055 0.660 0.608
F 0.865 0.516 0.352
F 0.840 0.067 0.469
F 0.334 0.500 0.432
F 0.435 0.082 0.339
F 0.916 0.948 0.064
F 0.061 0.710 0.293
F 0.859 0.920 0.374
F 0.399 0.999 0.938
F 0.168 0.847 0.691
F 0.676 0.418 0.667
F 0.630 0.836 0.776
F 0.283 0.400 0.802
F 0.267 0.286 0.398
F 0.356 0.043 0.633
F 0.389 0.256 0.705
F 0.753 0.330 0.272
F 0.127 0.179 0.021
F 0.520 0.737 0.126
F 0.669 0.167 0.103
F 0.133 0.746 0.991
F 0.567 0.622 0.734
F 0.772 0.375 0.963
F 0.559 0.585 0.035
Sn has 3 or 4 O/F at 2.16–2.46 Å; B has 4 O/F at 1.39–1.45 Å.

The relaxation of S15 on the coarser k-mesh, printed by the script:
step   energy/eV  volume/Å³  force/(eV/Å)  pressure/GPa  cycles
   1  -381.24655    521.215         0.346          0.84      11
   2  -381.27848    510.854        0.3587         1.267      12
   3  -381.34332    501.372        0.1313         0.056      15
   4  -381.32837    497.097        0.1242         0.008      15
   5   -381.3514     500.07        0.0602         0.005      15
   6  -381.35221    498.821        0.0415         0.008      14
   7  -381.35314    498.078        0.0228        -0.005      12

VASP's OSZICAR for S15, on the final 5×3×3 k-mesh:
       N       E                     dE             d eps       ncg     rms          rms(c)
DAV:   1    -0.381332123231E+03   -0.38133E+03   -0.80220E+00 16137   0.272E+01    0.221E+00
DAV:   2    -0.381324429317E+03    0.76939E-02   -0.81338E-01 16821   0.911E+00    0.117E+00
DAV:   3    -0.381350163487E+03   -0.25734E-01   -0.25066E-01 17334   0.434E+00    0.678E-01
DAV:   4    -0.381352651806E+03   -0.24883E-02   -0.24509E-02 17064   0.170E+00    0.451E-01
DAV:   5    -0.381357205717E+03   -0.45539E-02   -0.14767E-02 15534   0.793E-01    0.107E-01
DAV:   6    -0.381357544852E+03   -0.33913E-03   -0.32388E-03 17046   0.430E-01    0.459E-02
DAV:   7    -0.381357567743E+03   -0.22891E-04   -0.66657E-04 14580   0.147E-01    0.194E-02
DAV:   8    -0.381357561460E+03    0.62831E-05   -0.51897E-05  7488   0.788E-02
   1 F= -.38135756E+03 E0= -.38135756E+03  d E =-.180506E-22

S20, as DFT relaxed it:
P-1; a 4.565, b 6.504, c 11.810, α 77.7, β 81.7, γ 88.5
Sn 2i 0.617 0.817 0.869
Sn 2i 0.209 0.755 0.617
B 2i 0.089 0.385 0.848
B 2i 0.448 0.306 0.671
O 2i 0.231 0.433 0.727
F 2i 0.075 0.843 0.784
F 2i 0.612 0.791 0.689
F 2i 0.800 0.476 0.851
F 2i 0.316 0.184 0.606
F 2i 0.601 0.171 0.752
F 2i 0.243 0.480 0.919
F 2i 0.062 0.172 0.897
F 2i 0.653 0.445 0.593
Sn has 3 or 4 O/F at 2.16–2.42 Å; B has 4 O/F at 1.38–1.46 Å.

The relaxation of S20 on the coarser k-mesh, printed by the script:
step   energy/eV  volume/Å³  force/(eV/Å)  pressure/GPa  cycles
   1  -254.12633     359.03        0.3307         0.796      11
   2  -254.14599    351.892        0.3489         1.192      11
   3  -254.19768    342.663         0.081           0.2      12
   4   -254.2053    338.929        0.0625         0.035      12
   5  -254.20699    335.227        0.1023         -0.07      12
   6  -254.20929    336.875        0.0372        -0.095      12
   7  -254.20999    338.979        0.0393        -0.029      12

VASP's OSZICAR for S20, on the final 5×4×2 k-mesh:
       N       E                     dE             d eps       ncg     rms          rms(c)
DAV:   1    -0.254181718593E+03   -0.25418E+03   -0.53334E+00 10980   0.260E+01    0.186E+00
DAV:   2    -0.254186728073E+03   -0.50095E-02   -0.59789E-01 11250   0.796E+00    0.113E+00
DAV:   3    -0.254207513662E+03   -0.20786E-01   -0.15202E-01 11400   0.316E+00    0.625E-01
DAV:   4    -0.254211315531E+03   -0.38019E-02   -0.22291E-02 11440   0.212E+00    0.340E-01
DAV:   5    -0.254213204048E+03   -0.18885E-02   -0.10511E-02 10150   0.739E-01    0.114E-01
DAV:   6    -0.254213161780E+03    0.42268E-04   -0.19592E-03 11020   0.481E-01    0.540E-02
DAV:   7    -0.254213229679E+03   -0.67900E-04   -0.54512E-04 10430   0.177E-01    0.222E-02
DAV:   8    -0.254213226410E+03    0.32698E-05   -0.19593E-04  8650   0.102E-01    0.128E-02
DAV:   9    -0.254213215815E+03    0.10594E-04   -0.19570E-05  5630   0.590E-02    0.771E-03
DAV:  10    -0.254213223640E+03   -0.78250E-05   -0.67771E-06  4940   0.465E-02    0.140E-03
DAV:  11    -0.254213225222E+03   -0.15815E-05   -0.33988E-06  4840   0.393E-02
   1 F= -.25421323E+03 E0= -.25421323E+03  d E =-.232423E-27

S21, as DFT relaxed it:
P1; a 4.506, b 6.501, c 22.601, α 86.1, β 88.0, γ 86.8
Sn 0.141 0.557 0.061
Sn 0.246 0.956 0.186
Sn 0.635 0.063 0.315
Sn 0.764 0.439 0.433
Sn 0.222 0.551 0.561
Sn 0.277 0.928 0.681
Sn 0.690 0.039 0.808
Sn 0.670 0.430 0.934
B 0.737 0.113 0.053
B 0.465 0.502 0.213
B 0.195 0.638 0.306
B 0.007 0.990 0.460
B 0.724 0.122 0.553
B 0.512 0.479 0.708
B 0.225 0.608 0.801
B 0.474 0.987 0.964
O 0.303 0.661 0.246
O 0.829 0.143 0.492
O 0.332 0.630 0.740
O 0.629 0.138 0.994
F 0.703 0.543 0.021
F 0.688 0.986 0.222
F 0.553 0.218 0.094
F 0.270 0.369 0.190
F 0.669 0.385 0.249
F 0.021 0.202 0.054
F 0.769 0.905 0.074
F 0.619 0.605 0.165
F 0.186 0.068 0.274
F 0.200 0.476 0.469
F 0.898 0.718 0.311
F 0.829 0.851 0.434
F 0.213 0.877 0.497
F 0.361 0.753 0.344
F 0.207 0.433 0.329
F 0.161 0.101 0.414
F 0.683 0.555 0.520
F 0.730 0.960 0.717
F 0.422 0.206 0.556
F 0.335 0.340 0.681
F 0.714 0.362 0.745
F 0.884 0.236 0.591
F 0.727 0.918 0.576
F 0.669 0.589 0.662
F 0.228 0.044 0.768
F 0.216 0.489 0.968
F 0.927 0.690 0.805
F 0.677 0.845 0.937
F 0.277 0.877 0.002
F 0.388 0.725 0.838
F 0.238 0.404 0.824
F 0.312 0.097 0.918
Sn has 3 to 6 O/F at 2.15–2.57 Å; B has 4 O/F at 1.39–1.45 Å.

The relaxation of S21 on the coarser k-mesh, printed by the script:
step   energy/eV  volume/Å³  force/(eV/Å)  pressure/GPa  cycles
   1  -508.39582    684.346        0.3402         0.842      11
   2   -508.4351    670.741        0.3501         1.298      12
   3  -508.51365     662.21        0.1022        -0.012      15
   4  -508.50049    658.496        0.1268        -0.117      15
   5  -508.52419    660.237        0.0479         0.048      13
   6  -508.52257     660.87        0.0848        -0.083      13
   7  -508.52736    660.747        0.0224        -0.096      13
   8  -508.52689    658.607        0.0574        -0.002      12
   9  -508.52825    659.154        0.0238        -0.038      13

VASP's OSZICAR for S21, on the final 5×4×1 k-mesh:
       N       E                     dE             d eps       ncg     rms          rms(c)
DAV:   1    -0.508435019372E+03   -0.50844E+03   -0.10882E+01 10434   0.281E+01    0.224E+00
DAV:   2    -0.508486048635E+03   -0.51029E-01   -0.10593E+00 10497   0.805E+00    0.133E+00
DAV:   3    -0.508527690068E+03   -0.41641E-01   -0.34252E-01 10767   0.408E+00    0.689E-01
DAV:   4    -0.508530801961E+03   -0.31119E-02   -0.33015E-02 10542   0.157E+00    0.539E-01
DAV:   5    -0.508532782522E+03   -0.19806E-02   -0.14932E-02 10299   0.745E-01    0.153E-01
DAV:   6    -0.508533213675E+03   -0.43115E-03   -0.52617E-03 10812   0.415E-01    0.722E-02
DAV:   7    -0.508533236584E+03   -0.22909E-04   -0.90069E-04 10209   0.232E-01    0.290E-02
DAV:   8    -0.508533247605E+03   -0.11021E-04   -0.50038E-05  5025   0.902E-02
   1 F= -.50853325E+03 E0= -.50853325E+03  d E =-.520854E-24

S22, as DFT relaxed it:
P1; a 4.511, b 6.521, c 6.683, α 61.8, β 70.8, γ 85.3
Sn 0.708 0.328 0.273
Sn 0.347 0.702 0.754
B 0.156 0.774 0.234
B 0.050 0.101 0.856
O 0.170 0.880 0.987
F 0.240 0.406 0.104
F 0.831 0.599 0.900
F 0.446 0.682 0.254
F 0.279 0.291 0.749
F 0.777 0.142 0.005
F 0.921 0.580 0.386
F 0.092 0.928 0.329
F 0.985 0.088 0.669
Sn has 3 or 5 O/F at 2.14–2.53 Å; B has 4 O/F at 1.39–1.46 Å.

The relaxation of S22 on the coarser k-mesh, printed by the script:
step   energy/eV  volume/Å³  force/(eV/Å)  pressure/GPa  cycles
   1  -127.10566    168.601        0.3083         0.824      11
   2  -127.12004    165.247        0.3105         1.212      11
   3   -127.1451    160.452        0.2454         1.095      12
   4  -127.15494    160.068        0.1403         0.302      12
   5  -127.15849    163.177        0.2287        -0.862      13
   6  -127.16337    162.069         0.125         0.118      10
   7   -127.1628     162.27        0.1147         0.263      12
   8  -127.17077    162.516        0.0449         0.054      12
   9  -127.17109    163.305        0.0745        -0.232      12
  10  -127.17321    163.055        0.0239         -0.04      12
  11  -127.17347    162.988        0.0133         0.031      13

VASP's OSZICAR for S22, on the final 6×4×4 k-mesh:
       N       E                     dE             d eps       ncg     rms          rms(c)
DAV:   1    -0.127166617735E+03   -0.12717E+03   -0.28666E+00 12856   0.217E+01    0.135E+00
DAV:   2    -0.127161569485E+03    0.50483E-02   -0.29264E-01 12712   0.593E+00    0.842E-01
DAV:   3    -0.127171751426E+03   -0.10182E-01   -0.94512E-02 12592   0.275E+00    0.411E-01
DAV:   4    -0.127171951597E+03   -0.20017E-03   -0.12672E-02 13384   0.162E+00    0.208E-01
DAV:   5    -0.127173345676E+03   -0.13941E-02   -0.41337E-03 11800   0.581E-01    0.632E-02
DAV:   6    -0.127173421614E+03   -0.75938E-04   -0.81918E-04 13008   0.330E-01    0.320E-02
DAV:   7    -0.127173477395E+03   -0.55780E-04   -0.23099E-04 11392   0.169E-01    0.204E-02
DAV:   8    -0.127173473484E+03    0.39111E-05   -0.62935E-05  8888   0.896E-02    0.998E-03
DAV:   9    -0.127173462712E+03    0.10771E-04   -0.30412E-05  9200   0.659E-02    0.508E-03
DAV:  10    -0.127173459086E+03    0.36261E-05   -0.61977E-06  7016   0.461E-02
   1 F= -.12717346E+03 E0= -.12717346E+03  d E =-.303296E-29

S24, as DFT relaxed it:
Pc; a 6.515, b 4.534, c 12.594, α 90.0, β 116.3, γ 90.0
Sn 2a 0.756 0.682 0.865
Sn 2a 0.127 0.817 0.618
B 2a 0.367 0.493 0.925
B 2a 0.672 0.234 0.606
O 2a 0.581 0.651 0.986
F 2a 0.875 0.754 0.436
F 2a 0.039 0.745 0.040
F 2a 0.505 0.789 0.147
F 2a 0.383 0.337 0.832
F 2a 0.329 0.290 0.999
F 2a 0.765 0.945 0.608
F 2a 0.180 0.312 0.375
F 2a 0.854 0.403 0.687
Sn has 3 or 4 O/F at 2.17–2.44 Å; B has 4 O/F at 1.40–1.45 Å.

The relaxation of S24 on the coarser k-mesh, printed by the script:
step   energy/eV  volume/Å³  force/(eV/Å)  pressure/GPa  cycles
   1  -254.16639    345.246        0.3441         0.836      11
   2  -254.18627    338.383        0.3511         1.283      11
   3  -254.22612     334.21        0.0824         0.012      12
   4  -254.21974    331.811        0.0639         0.039      12
   5  -254.23116    333.589         0.025         -0.01      11

VASP's OSZICAR for S24, on the final 5×4×2 k-mesh:
       N       E                     dE             d eps       ncg     rms          rms(c)
DAV:   1    -0.254202254657E+03   -0.25420E+03   -0.54041E+00 11010   0.257E+01    0.188E+00
DAV:   2    -0.254206021387E+03   -0.37667E-02   -0.59650E-01 11270   0.830E+00    0.113E+00
DAV:   3    -0.254226902102E+03   -0.20881E-01   -0.14991E-01 11420   0.313E+00    0.638E-01
DAV:   4    -0.254231455410E+03   -0.45533E-02   -0.23335E-02 11440   0.223E+00    0.341E-01
DAV:   5    -0.254232896002E+03   -0.14406E-02   -0.10431E-02 10480   0.804E-01    0.113E-01
DAV:   6    -0.254232880098E+03    0.15904E-04   -0.20011E-03 10870   0.496E-01    0.609E-02
DAV:   7    -0.254232919856E+03   -0.39758E-04   -0.52598E-04 10550   0.191E-01    0.244E-02
DAV:   8    -0.254232905286E+03    0.14569E-04   -0.20263E-04  9130   0.102E-01    0.108E-02
DAV:   9    -0.254232891571E+03    0.13716E-04   -0.21617E-05  5840   0.530E-02    0.747E-03
DAV:  10    -0.254232897275E+03   -0.57044E-05   -0.56580E-06  4960   0.413E-02
   1 F= -.25423290E+03 E0= -.25423290E+03  d E =-.116347E-21

S26, as DFT relaxed it:
P1; a 4.504, b 6.505, c 22.603, α 86.1, β 88.6, γ 87.0
Sn 0.215 0.552 0.064
Sn 0.235 0.958 0.191
Sn 0.631 0.064 0.319
Sn 0.766 0.441 0.438
Sn 0.230 0.552 0.565
Sn 0.301 0.929 0.686
Sn 0.776 0.046 0.813
Sn 0.681 0.434 0.937
B 0.738 0.117 0.057
B 0.460 0.505 0.218
B 0.187 0.639 0.310
B 0.011 0.993 0.465
B 0.730 0.124 0.557
B 0.533 0.481 0.713
B 0.241 0.609 0.805
B 0.477 0.989 0.966
O 0.294 0.663 0.250
O 0.833 0.145 0.496
O 0.349 0.631 0.744
O 0.631 0.141 0.997
F 0.691 0.545 0.025
F 0.681 0.990 0.227
F 0.549 0.228 0.096
F 0.269 0.370 0.194
F 0.663 0.389 0.255
F 0.020 0.205 0.058
F 0.761 0.913 0.079
F 0.615 0.608 0.171
F 0.181 0.070 0.278
F 0.203 0.479 0.474
F 0.890 0.721 0.314
F 0.834 0.853 0.439
F 0.217 0.880 0.502
F 0.355 0.754 0.349
F 0.197 0.435 0.334
F 0.165 0.103 0.419
F 0.689 0.558 0.524
F 0.738 0.969 0.722
F 0.430 0.209 0.560
F 0.361 0.340 0.685
F 0.737 0.369 0.751
F 0.893 0.238 0.595
F 0.732 0.920 0.580
F 0.689 0.593 0.667
F 0.227 0.046 0.772
F 0.214 0.487 0.971
F 0.943 0.698 0.807
F 0.680 0.848 0.940
F 0.282 0.879 0.005
F 0.403 0.720 0.843
F 0.238 0.405 0.827
F 0.312 0.097 0.921
Sn has 3 to 6 O/F at 2.15–2.60 Å; B has 4 O/F at 1.39–1.46 Å.

The relaxation of S26 on the coarser k-mesh, printed by the script:
step   energy/eV  volume/Å³  force/(eV/Å)  pressure/GPa  cycles
   1  -508.38705     684.08        0.3463          0.87       9
   2  -508.42406     670.48        0.3575         1.299      12
   3  -508.50016     661.37        0.1286         0.076      14
   4  -508.48688    658.595          0.14        -0.188      14
   5  -508.51491    660.383        0.0558         0.008      14
   6  -508.51434    659.846        0.0666        -0.026      12
   7  -508.51739    659.658        0.0299        -0.082      12

VASP's OSZICAR for S26, on the final 5×4×1 k-mesh:
       N       E                     dE             d eps       ncg     rms          rms(c)
DAV:   1    -0.508568048779E+03   -0.50857E+03   -0.10973E+01 10308   0.319E+01    0.314E+00
DAV:   2    -0.508478551813E+03    0.89497E-01   -0.13995E+00 10452   0.120E+01    0.146E+00
DAV:   3    -0.508508022462E+03   -0.29471E-01   -0.39253E-01 10956   0.476E+00    0.901E-01
DAV:   4    -0.508515840007E+03   -0.78175E-02   -0.39041E-02 10461   0.199E+00    0.598E-01
DAV:   5    -0.508523473774E+03   -0.76338E-02   -0.29134E-02  9930   0.140E+00    0.156E-01
DAV:   6    -0.508523369047E+03    0.10473E-03   -0.51485E-03 10632   0.757E-01    0.545E-02
DAV:   7    -0.508523422611E+03   -0.53564E-04   -0.79999E-04  9651   0.162E-01    0.281E-02
DAV:   8    -0.508523367106E+03    0.55505E-04   -0.28733E-04  6690   0.801E-02    0.111E-02
DAV:   9    -0.508523354597E+03    0.12509E-04   -0.34667E-05  5016   0.739E-02
   1 F= -.50852335E+03 E0= -.50852335E+03  d E =-.199882E-21

S28, as DFT relaxed it:
P-1; a 4.583, b 6.539, c 12.057, α 74.8, β 80.0, γ 89.8
Sn 2i 0.974 0.199 0.130
Sn 2i 0.351 0.258 0.378
B 2i 0.378 0.661 0.145
B 2i 0.586 0.707 0.324
O 2i 0.428 0.588 0.265
F 2i 0.359 0.195 0.210
F 2i 0.813 0.219 0.309
F 2i 0.113 0.558 0.136
F 2i 0.395 0.825 0.386
F 2i 0.811 0.845 0.245
F 2i 0.610 0.609 0.066
F 2i 0.348 0.880 0.111
F 2i 0.719 0.556 0.405
Sn has 3 or 4 O/F at 2.15–2.46 Å; B has 4 O/F at 1.40–1.46 Å.

The relaxation of S28 on the coarser k-mesh, printed by the script:
step   energy/eV  volume/Å³  force/(eV/Å)  pressure/GPa  cycles
   1  -254.10518    357.181        0.3193         0.791      11
   2  -254.12139     350.08        0.3407         1.204      11
   3  -254.16021    341.109        0.0876         0.154      14
   4  -254.16206    343.214        0.0733        -0.107      12
   5  -254.16656    344.846        0.0257        -0.137      12
   6  -254.16795    343.001        0.0268         0.065      11

VASP's OSZICAR for S28, on the final 5×4×2 k-mesh:
       N       E                     dE             d eps       ncg     rms          rms(c)
DAV:   1    -0.254140609964E+03   -0.25414E+03   -0.54055E+00 11040   0.258E+01    0.187E+00
DAV:   2    -0.254143463503E+03   -0.28535E-02   -0.58858E-01 11280   0.793E+00    0.112E+00
DAV:   3    -0.254164262945E+03   -0.20799E-01   -0.15240E-01 11420   0.312E+00    0.625E-01
DAV:   4    -0.254168434652E+03   -0.41717E-02   -0.22389E-02 11440   0.206E+00    0.336E-01
DAV:   5    -0.254170210496E+03   -0.17758E-02   -0.10422E-02 10040   0.734E-01    0.108E-01
DAV:   6    -0.254170211913E+03   -0.14167E-05   -0.19439E-03 11440   0.454E-01    0.563E-02
DAV:   7    -0.254170286839E+03   -0.74926E-04   -0.52532E-04 10170   0.176E-01    0.214E-02
DAV:   8    -0.254170277843E+03    0.89958E-05   -0.21625E-04  9060   0.107E-01    0.135E-02
DAV:   9    -0.254170269968E+03    0.78750E-05   -0.17470E-05  5800   0.571E-02    0.774E-03
DAV:  10    -0.254170275960E+03   -0.59924E-05   -0.48329E-06  4840   0.475E-02
   1 F= -.25417028E+03 E0= -.25417028E+03  d E =-.112712E-14

S91, as DFT relaxed it:
Cc; a 13.318, b 4.455, c 12.626, α 90.0, β 119.8, γ 90.0
Sn 4a 0.893 0.748 0.825
Sn 4a 0.080 0.286 0.757
B 4a 0.615 0.257 0.534
B 4a 0.772 0.977 0.507
O 4a 0.165 0.353 0.962
F 4a 0.694 0.266 0.658
F 4a 0.933 0.255 0.785
F 4a 0.021 0.748 0.767
F 4a 0.762 0.190 0.907
F 4a 0.869 0.167 0.548
F 4a 0.790 0.779 0.602
F 4a 0.570 0.551 0.492
F 4a 0.518 0.916 0.016
Sn has 4 or 5 O/F at 2.15–2.55 Å; B has 4 O/F at 1.39–1.46 Å.

The relaxation of S91 on the coarser k-mesh, printed by the script:
step   energy/eV  volume/Å³  force/(eV/Å)  pressure/GPa  cycles
   1  -254.11336     338.33         0.323         0.818      10
   2  -254.13921    331.602        0.3298         1.209      11
   3  -254.17998    324.543        0.2707         0.822      12
   4  -254.19758    319.293        0.1506         0.444      12
   5  -254.20912    323.774        0.1932        -0.678      12
   6    -254.216    323.354        0.2464        -0.301      12
   7  -254.21318    320.685        0.2182         0.864      12
   8  -254.22991    323.232         0.087         0.183      12
   9  -254.22136    321.461         0.257         0.517      11
  10  -254.23844    324.079        0.0598        -0.025      11
  11  -254.24269    324.259        0.0583        -0.021      11
  12  -254.24426     324.27        0.0403         0.061      11
  13  -254.24482    325.069        0.0405        -0.058      12
  14  -254.24578    324.945        0.0313         -0.08      11

VASP's OSZICAR for S91, on the final 6×4×2 k-mesh:
       N       E                     dE             d eps       ncg     rms          rms(c)
DAV:   1    -0.254222829875E+03   -0.25422E+03   -0.53635E+00 13870   0.254E+01    0.186E+00
DAV:   2    -0.254227453959E+03   -0.46241E-02   -0.63327E-01 14330   0.819E+00    0.111E+00
DAV:   3    -0.254248643396E+03   -0.21189E-01   -0.14763E-01 14410   0.305E+00    0.628E-01
DAV:   4    -0.254253401916E+03   -0.47585E-02   -0.22488E-02 14560   0.209E+00    0.327E-01
DAV:   5    -0.254254906365E+03   -0.15044E-02   -0.10031E-02 13030   0.773E-01    0.103E-01
DAV:   6    -0.254254925359E+03   -0.18994E-04   -0.19509E-03 14560   0.445E-01    0.575E-02
DAV:   7    -0.254254939976E+03   -0.14617E-04   -0.48183E-04 12910   0.185E-01    0.216E-02
DAV:   8    -0.254254903648E+03    0.36327E-04   -0.20580E-04 11250   0.102E-01    0.118E-02
DAV:   9    -0.254254887309E+03    0.16339E-04   -0.25805E-05  7590   0.539E-02    0.786E-03
DAV:  10    -0.254254889971E+03   -0.26616E-05   -0.43894E-06  6180   0.403E-02
   1 F= -.25425489E+03 E0= -.25425489E+03  d E =-.405616E-34

SnB4O7, as DFT relaxed it:
Pmn21; a 10.835, b 4.437, c 4.224, α 90.0, β 90.0, γ 90.0
Sn 2a 0.500 0.826 0.604
B 4b 0.878 0.672 0.557
B 4b 0.249 0.823 0.027
O 2a 0.500 0.230 0.947
O 4b 0.780 0.870 0.382
O 4b 0.858 0.358 0.475
O 4b 0.862 0.725 0.888
Sn has 5 O at 2.31–2.65 Å; B has 4 O at 1.41–1.56 Å.

The relaxation of SnB4O7 on the coarser k-mesh, printed by the script:
step   energy/eV  volume/Å³  force/(eV/Å)  pressure/GPa  cycles
   1  -245.70456    204.471        0.1466         -0.47      12
   2  -245.71496    203.096        0.0141        -0.041      10

VASP's OSZICAR for SnB4O7, on the final 6×5×2 k-mesh:
       N       E                     dE             d eps       ncg     rms          rms(c)
DAV:   1    -0.245687503016E+03   -0.24569E+03   -0.44846E+00  7965   0.305E+01    0.181E+00
DAV:   2    -0.245698757690E+03   -0.11255E-01   -0.45433E-01  9060   0.625E+00    0.997E-01
DAV:   3    -0.245710680374E+03   -0.11923E-01   -0.81215E-02  8625   0.372E+00    0.433E-01
DAV:   4    -0.245712137385E+03   -0.14570E-02   -0.13613E-02  9060   0.143E+00    0.212E-01
DAV:   5    -0.245712638081E+03   -0.50070E-03   -0.48177E-03  7020   0.570E-01    0.599E-02
DAV:   6    -0.245712578029E+03    0.60052E-04   -0.61041E-04  9660   0.307E-01    0.402E-02
DAV:   7    -0.245712460057E+03    0.11797E-03   -0.25483E-04  7275   0.121E-01    0.301E-02
DAV:   8    -0.245712417795E+03    0.42263E-04   -0.28756E-05  7020   0.804E-02    0.100E-02
DAV:   9    -0.245712367672E+03    0.50123E-04   -0.30894E-05  6525   0.529E-02    0.382E-03
DAV:  10    -0.245712363803E+03    0.38685E-05   -0.22605E-06  4575   0.188E-02
   1 F= -.24571236E+03 E0= -.24571236E+03  d E =-.445634E-22

B4O5F2, as DFT relaxed it:
C2/m; a 10.041, b 4.717, c 6.902, α 90.0, β 132.2, γ 90.0
B 4i 0.018 0.500 0.282
B 4i 0.033 0.000 0.725
O 8j 0.054 0.750 0.844
O 2c 0.000 0.000 0.500
F 4i 0.170 0.500 0.537
B has 3 O/F at 1.35–1.37 Å.

The relaxation of B4O5F2 on the coarser k-mesh, printed by the script:
step  energy/eV  volume/Å³  force/(eV/Å)  pressure/GPa  cycles
   1  -92.36465    143.252        0.1198        -0.895      10
   2  -92.38504    140.401        0.1164        -0.774      11
   3  -92.42503     134.74        0.0998        -0.498      11
   4  -92.45781    129.608         0.082        -0.235      10
   5   -92.4797    125.231         0.085         0.005      10
   6  -92.48968    121.758        0.0547         0.073      11
   7  -92.49043    120.993        0.0143        -0.083      10

VASP's OSZICAR for B4O5F2, on the final 6×5×5 k-mesh:
       N       E                     dE             d eps       ncg     rms          rms(c)
DAV:   1    -0.925129323486E+02   -0.92513E+02   -0.18698E+00  9308   0.184E+01    0.120E+00
DAV:   2    -0.924900031708E+02    0.22929E-01   -0.10400E-01  9904   0.628E+00    0.588E-01
DAV:   3    -0.924901052100E+02   -0.10204E-03   -0.27298E-02 10132   0.195E+00    0.276E-01
DAV:   4    -0.924907578882E+02   -0.65268E-03   -0.64572E-03 10336   0.160E+00    0.144E-01
DAV:   5    -0.924903748106E+02    0.38308E-03   -0.13269E-03 10288   0.793E-01    0.213E-02
DAV:   6    -0.924904432073E+02   -0.68397E-04   -0.39240E-04 10512   0.149E-01    0.345E-02
DAV:   7    -0.924904295251E+02    0.13682E-04   -0.67824E-05 10320   0.162E-01    0.319E-03
DAV:   8    -0.924904276992E+02    0.18260E-05   -0.84175E-06  7880   0.219E-02
   1 F= -.92490428E+02 E0= -.92490428E+02  d E =-.731408E-22

SnF2, as DFT relaxed it:
C2/c; a 13.123, b 4.717, c 13.644, α 90.0, β 108.9, γ 90.0
Sn 8f 0.117 0.542 0.687
Sn 8f 0.873 0.993 0.557
F 8f 0.972 0.189 0.923
F 8f 0.179 0.664 0.545
F 8f 0.765 0.754 0.309
F 8f 0.887 0.722 0.181
Sn has 3 or 5 F at 2.08–2.40 Å.

The relaxation of SnF2 on the coarser k-mesh, printed by the script:
step   energy/eV  volume/Å³  force/(eV/Å)  pressure/GPa  cycles
   1  -297.75796    434.073        0.1023        -1.408      13
   2  -297.82453    425.442        0.1023        -1.121      14
   3  -297.90267    413.933        0.0663          -0.6      13
   4  -297.94205    403.791          0.03        -0.132      12
   5  -297.94647    399.415        0.0161         0.039      13

VASP's OSZICAR for SnF2, on the final 5×4×2 k-mesh:
       N       E                     dE             d eps       ncg     rms          rms(c)
DAV:   1    -0.297881803983E+03   -0.29788E+03   -0.46461E+00 10740   0.316E+01    0.193E+00
DAV:   2    -0.297910180805E+03   -0.28377E-01   -0.81448E-01 12560   0.886E+00    0.126E+00
DAV:   3    -0.297945511322E+03   -0.35331E-01   -0.23718E-01 12760   0.457E+00    0.877E-01
DAV:   4    -0.297948775132E+03   -0.32638E-02   -0.58392E-02 12250   0.423E+00    0.656E-01
DAV:   5    -0.297949774985E+03   -0.99985E-03   -0.35805E-02 11060   0.134E+00    0.424E-01
DAV:   6    -0.297948217036E+03    0.15579E-02   -0.10858E-02 12170   0.156E+00    0.512E-02
DAV:   7    -0.297948263894E+03   -0.46859E-04   -0.17821E-03 12370   0.310E-01    0.563E-02
DAV:   8    -0.297947871430E+03    0.39246E-03   -0.23282E-04  8970   0.163E-01    0.217E-02
DAV:   9    -0.297947603135E+03    0.26830E-03   -0.12842E-04  9980   0.109E-01    0.131E-02
DAV:  10    -0.297947597929E+03    0.52054E-05   -0.85642E-06  5020   0.586E-02
   1 F= -.29794760E+03 E0= -.29794760E+03  d E =-.424310E-21

BF3, as DFT relaxed it:
P21/c; a 4.425, b 13.527, c 6.954, α 90.0, β 106.8, γ 90.0
B 4e 0.852 0.865 0.280
B 4e 0.497 0.116 0.240
F 4e 0.731 0.717 0.831
F 4e 0.064 0.640 0.682
F 4e 0.755 0.549 0.829
F 4e 0.706 0.151 0.401
F 4e 0.232 0.422 0.755
F 4e 0.556 0.381 0.565
B has 3 F at 1.31–1.32 Å.

The relaxation of BF3 on the coarser k-mesh, printed by the script:
step   energy/eV  volume/Å³  force/(eV/Å)  pressure/GPa  cycles
   1  -221.77797    465.177        0.0547        -0.901      10
   2  -221.82988    455.935         0.061        -0.829      11
   3  -221.90388    441.296        0.0674        -0.654      11
   4  -221.95931    427.571         0.067         -0.44      11
   5  -221.99623    414.722        0.0718         -0.19      10
   6  -222.00598    402.121        0.0627         0.016      10
   7  -222.00208    398.442        0.0935         0.209       9
   8  -222.01068    402.741        0.1212        -0.164       9
   9  -222.01563    400.999        0.0404         0.066      10
  10  -222.01594    400.583        0.1742         -0.18      11
  11   -222.0225    400.154        0.0354         0.069       9
  12  -222.02148    401.814         0.145        -0.317      11
  13  -222.03147    401.262        0.0421        -0.204      10
  14  -222.03207    398.433        0.0696        -0.223      10
  15  -222.03385    398.549        0.0262         -0.06      10

VASP's OSZICAR for BF3, on the final 6×4×2 k-mesh:
       N       E                     dE             d eps       ncg     rms          rms(c)
DAV:   1    -0.222090232787E+03   -0.22209E+03   -0.49226E+00  9410   0.193E+01    0.171E+00
DAV:   2    -0.222034235594E+03    0.55997E-01   -0.21736E-01 11460   0.308E+00    0.881E-01
DAV:   3    -0.222036067774E+03   -0.18322E-02   -0.70187E-02 11190   0.120E+00    0.401E-01
DAV:   4    -0.222036737096E+03   -0.66932E-03   -0.80825E-03 11430   0.804E-01    0.135E-01
DAV:   5    -0.222036752977E+03   -0.15881E-04   -0.10354E-03 11140   0.192E-01    0.332E-02
DAV:   6    -0.222036788165E+03   -0.35188E-04   -0.13284E-04 12450   0.703E-02    0.109E-02
DAV:   7    -0.222036791477E+03   -0.33117E-05   -0.31422E-06  5640   0.188E-02
   1 F= -.22203679E+03 E0= -.22203679E+03  d E =-.316284E-27

Sn2B3OF11, as DFT relaxed it:
P1; a 4.981, b 5.167, c 8.773, α 75.4, β 77.6, γ 85.3
Sn 0.755 0.008 0.449
Sn 0.207 0.332 0.993
B 0.631 0.603 0.166
B 0.172 0.456 0.580
B 0.896 0.868 0.905
O 0.851 0.614 0.026
F 0.169 0.873 0.824
F 0.446 0.419 0.592
F 0.096 0.256 0.515
F 0.720 0.699 0.285
F 0.001 0.451 0.728
F 0.052 0.155 0.243
F 0.398 0.747 0.124
F 0.554 0.334 0.237
F 0.856 0.080 0.992
F 0.139 0.710 0.473
F 0.717 0.921 0.801
Sn has 3 or 5 O/F at 2.09–2.50 Å; B has 4 O/F at 1.37–1.46 Å.

The relaxation of Sn2B3OF11 on the coarser k-mesh, printed by the script:
step   energy/eV  volume/Å³  force/(eV/Å)  pressure/GPa  cycles
   1  -155.17708    218.963        0.3141         0.759      11
   2  -155.18753    214.611        0.3067         1.139      12
   3   -155.2026    212.459        0.0791        -0.045      12
   4  -155.20273    213.432        0.0791          -0.3      13
   5  -155.20607    213.217        0.0524         0.081      12
   6  -155.20547      213.8        0.0455        -0.161      12
   7  -155.20681    213.262        0.0054        -0.017      12

VASP's OSZICAR for Sn2B3OF11, on the final 5×5×3 k-mesh:
       N       E                     dE             d eps       ncg     rms          rms(c)
DAV:   1    -0.155203620150E+03   -0.15520E+03   -0.36647E+00 11664   0.228E+01    0.151E+00
DAV:   2    -0.155193878868E+03    0.97413E-02   -0.38409E-01 11720   0.639E+00    0.929E-01
DAV:   3    -0.155204050206E+03   -0.10171E-01   -0.10522E-01 11104   0.331E+00    0.448E-01
DAV:   4    -0.155204852649E+03   -0.80244E-03   -0.18730E-02 12272   0.168E+00    0.228E-01
DAV:   5    -0.155206641608E+03   -0.17890E-02   -0.54700E-03 10696   0.838E-01    0.683E-02
DAV:   6    -0.155206732299E+03   -0.90691E-04   -0.96844E-04 12256   0.299E-01    0.379E-02
DAV:   7    -0.155206840597E+03   -0.10830E-03   -0.28103E-04 11120   0.170E-01    0.250E-02
DAV:   8    -0.155206864359E+03   -0.23762E-04   -0.94942E-05  7856   0.117E-01    0.116E-02
DAV:   9    -0.155206871995E+03   -0.76367E-05   -0.50752E-05  8920   0.909E-02    0.537E-03
DAV:  10    -0.155206872987E+03   -0.99179E-06   -0.99706E-06  6128   0.495E-02
   1 F= -.15520687E+03 E0= -.15520687E+03  d E =-.129435E-13
